# Inelastic neutron scattering: Ba12Mg7Be2As6Cl24, polymorph F3

The nominal charges in Ba12Mg7Be2As6Cl24 are Ba +2, Mg +2, Be +2, As -3 and Cl -1.

Inelastic neutron scattering of polymorph F3: peaks of a powder's coherent one-phonon spectrum at 20 K, from the learned potential's phonons, averaged over Q from 2 to 10 1/Å
Polymorph F3's values are those of ordering F3-1 (P1, 51 atoms) alone. It stands for 100% of the weight at 300 K, which is its own and that of any other orderings that weren't calculated and are assigned to it. It is periodic, so disorder among the sites isn't included.
A peak is a bin, 0.93 meV wide, that stands over three combined standard errors above the dip between it and any higher one. The search starts after the first bin that lies wholly above 0.1 THz, and at most the ten highest are listed.
| Energy (meV) | THz | S (fm² per meV and atom) | Standard error of S over ten batches of directions |
| --- | --- | --- | --- |
| 3.3 | 0.79 | 0.3419 | ±0.0035 |
| 9.8 | 2.37 | 0.2011 | ±0.0016 |
| 15.4 | 3.72 | 0.3653 | ±0.0034 |
| 28.4 | 6.87 | 0.0497 | ±0.0005 |
| 31.2 | 7.55 | 0.0298 | ±0.0007 |
| 39.6 | 9.58 | 0.0606 | ±0.0008 |
| 53.6 | 12.95 | 0.0496 | ±0.0010 |
| 59.2 | 14.31 | 0.0484 | ±0.0008 |
| 65.7 | 15.88 | 0.0295 | ±0.0006 |
| 71.3 | 17.24 | 0.0396 | ±0.0006 |

Limits and warnings
The bars cover the sampling alone. Incoherent scattering, absorption, scattering by several phonons and the modes' widths are left out, as is which Q and E an instrument can reach.
In F3 46% of the rms force at 600 K isn't harmonic, so its values at that temperature and above are rough.
No separate long-range electric term is added to the phonons, so the splitting of longitudinal from transverse optical modes is missing at Γ and rough near it.

Wall time and hardware
The phonons, the pair distributions and the neutron spectra together, in the learned potential, for F3 (51 atoms in the cell): 54 s on one H100 and 20 CPU cores, both shared with up to five other calculations.
